# Charges and bonding: Os5Pd3, polymorph S7

Calculated with VASP (r²SCAN+rVV10 and r²SCAN).

Os5Pd3 is treated as an alloy, with no charges.

Charges and bonding of Os5Pd3 in polymorph S7
Structure: S7 (R-3m), 16 atoms
Method: Bader basins of the density in r²SCAN with rVV10, by critic2

Bader charges (e) and basin volumes (Å³), as each element's mean (± is the change with lighter settings, and at least 0.01)
Os: +0.02 ± 0.01, volume 14.0, sites from -0.01 to +0.06
Pd: -0.03 ± 0.01, volume 14.7, sites from -0.07 to 0.00

Hirshfeld charges (e), as each element's mean
Os -0.02, Pd +0.03

Least density on the line between neighbours (e/Å³), as a mean, with their mean distance and the ELF there
Os–Os: 0.48 at 2.70 Å, ELF 0.41
Os–Pd: 0.35 at 2.75 Å, ELF 0.28
Pd–Pd: 0.29 at 2.76 Å, ELF 0.19

Range of the smooth density's electrostatic energy at the nuclei, among each element's sites (eV; not core levels: no exchange, correlation or one-centre terms)
Os 0.22, Pd 0.41

Wall time and hardware
Rough PBE steps, only to start the orbitals (for the charges), in VASP at 600 eV, 16 atoms of S7 (R-3m), 57 k-points, 149 bands: 273 s on 16 CPU cores (AMD EPYC)
r²SCAN+rVV10, self-consistent (for the charges), in VASP at 600 eV, 16 atoms of S7 (R-3m), 57 k-points, 149 bands: 1386 s on 16 CPU cores (AMD EPYC)
r²SCAN+rVV10, ELF of converged orbitals (for the charges), in VASP at 600 eV, 16 atoms of S7 (R-3m), 57 k-points, 152 bands: 11 s on 16 CPU cores (AMD EPYC)
Rough PBE steps, only to start the orbitals (for the charges' error bars; the 2 starts that it took to settle the electrons), in VASP at 500 eV, 16 atoms of S7 (R-3m), 31 k-points, 149 bands: 283 s on 16 CPU cores (AMD EPYC)
r²SCAN, self-consistent (for the charges' error bars; the 2 passes that it took to settle the electrons), in VASP at 500 eV, 16 atoms of S7 (R-3m), 31 k-points, 149 bands: 1990 s on 16 CPU cores (AMD EPYC)
Bader basins in critic2, 16 atoms of S7 (R-3m), grid 40×40×512: 2.3 s with 16 CPU threads (AMD EPYC)
Hirshfeld charges in critic2, 16 atoms of S7 (R-3m), grid 40×40×512: 7.7 s with 16 CPU threads (AMD EPYC)
